# A comparison of methods: Ga2Sb5F21

The nominal charges in Ga2Sb5F21 are Ga +3, Sb +3 and F -1.

VASP's OUTCAR for polymorph S4, relaxed in r2SCAN+D3(BJ)
  FREE ENERGIE OF THE ION-ELECTRON SYSTEM (eV)
  ---------------------------------------------------
  free  energy   TOTEN  =      -290.1046697735 eV
  energy  without entropy=     -290.1046697735  energy(sigma->0) =     -290.10466977
 Edisp (eV)   -1.58205
  in kB      -3.66476    -3.65970    -3.71513     0.01463     0.01089     0.02172
  external pressure =       -3.68 kB  Pullay stress =        0.00 kB
 VOLUME and BASIS-vectors are now :
 -----------------------------------------------------------------------------
  energy-cutoff  :      600.00
  volume of cell :      421.40
      direct lattice vectors                 reciprocal lattice vectors
     4.742153537  0.001064981  0.000000830     0.210868907  0.025563939  0.048996868
    -1.072137622  8.939958086 -0.050208343    -0.000025143  0.111945599  0.016250619
    -2.136322632 -1.444560188  9.947833067    -0.000000144  0.000565006  0.100606420
  length of vectors
     4.742153656  9.004157403 10.276673160     0.217990606  0.113118965  0.100608007

VASP's OUTCAR for polymorph S4, relaxed in r2SCAN+D4
  FREE ENERGIE OF THE ION-ELECTRON SYSTEM (eV)
  ---------------------------------------------------
  free  energy   TOTEN  =      -290.1068337358 eV
  energy  without entropy=     -290.1068337358  energy(sigma->0) =     -290.10683374
  Edisp (eV):   -1.58524
  in kB      -2.96404    -2.97555    -2.88865    -0.02028     0.13332     0.00796
  external pressure =       -2.94 kB  Pullay stress =        0.00 kB
 VOLUME and BASIS-vectors are now :
 -----------------------------------------------------------------------------
  energy-cutoff  :      600.00
  volume of cell :      420.94
      direct lattice vectors                 reciprocal lattice vectors
     4.738039351  0.001119835 -0.001219743     0.211064351  0.025580804  0.049066951
    -1.071101898  8.939174912 -0.052985821    -0.000022268  0.111961043  0.016291147
    -2.137049951 -1.447855429  9.947477079     0.000025762  0.000599504  0.100620795
  length of vectors
     4.738039640  9.003272454 10.276943518     0.218197396  0.113140078  0.100622584

VASP's OUTCAR for polymorph S1, relaxed in r2SCAN+D3(BJ)
  FREE ENERGIE OF THE ION-ELECTRON SYSTEM (eV)
  ---------------------------------------------------
  free  energy   TOTEN  =      -290.18250352 eV
  energy  without entropy=     -290.18250352  energy(sigma->0) =     -290.18250352
 Edisp (eV)   -1.62119
  in kB      -4.34158    -4.31034    -4.50185     0.00568     0.04676    -0.02912
  external pressure =       -4.38 kB  Pullay stress =        0.00 kB
 VOLUME and BASIS-vectors are now :
 -----------------------------------------------------------------------------
  energy-cutoff  :      600.00
  volume of cell :      410.17
      direct lattice vectors                 reciprocal lattice vectors
     4.710878425 -0.000146361 -0.000967165     0.212277597  0.059265263  0.005456603
    -2.350430518  8.417690113  0.012300814     0.000005902  0.118783341  0.010772765
    -0.003979733 -0.937963181 10.342230728     0.000019844 -0.000135736  0.096678636
  length of vectors
     4.710878527  8.739690026 10.384677520     0.220462977  0.119270846  0.096678734

VASP's OUTCAR for polymorph S1, relaxed in r2SCAN+D4
  FREE ENERGIE OF THE ION-ELECTRON SYSTEM (eV)
  ---------------------------------------------------
  free  energy   TOTEN  =      -290.18001231 eV
  energy  without entropy=     -290.18001231  energy(sigma->0) =     -290.18001231
  Edisp (eV):   -1.61745
  in kB      -4.19380    -4.24488    -4.18890    -0.00243    -0.00671    -0.01009
  external pressure =       -4.21 kB  Pullay stress =        0.00 kB
 VOLUME and BASIS-vectors are now :
 -----------------------------------------------------------------------------
  energy-cutoff  :      600.00
  volume of cell :      410.46
      direct lattice vectors                 reciprocal lattice vectors
     4.713029607 -0.000438713 -0.001330078     0.212184808  0.059269730  0.005472328
    -2.352026446  8.419069744  0.012479643     0.000014095  0.118765939  0.010771587
    -0.004719141 -0.938105403 10.343418532     0.000027268 -0.000135673  0.096667543
  length of vectors
     4.713029815  8.741448364 10.385873624     0.220375225  0.119253409  0.096667642

VASP's OUTCAR for polymorph S1, relaxed in r2SCAN+rVV10
  FREE ENERGIE OF THE ION-ELECTRON SYSTEM (eV)
  ---------------------------------------------------
  free  energy   TOTEN  =      -280.15893004 eV
  energy  without entropy=     -280.15893004  energy(sigma->0) =     -280.15893004
  in kB      -4.89967    -4.93529    -4.97879     0.01464    -0.03158     0.01077
  external pressure =       -4.94 kB  Pullay stress =        0.00 kB
 VOLUME and BASIS-vectors are now :
 -----------------------------------------------------------------------------
  energy-cutoff  :      600.00
  volume of cell :      403.54
      direct lattice vectors                 reciprocal lattice vectors
     4.682634545 -0.003618618  0.000551202     0.213600545  0.059719633  0.005105222
    -2.340079360  8.374503078 -0.054850512     0.000091146  0.119502444  0.010215023
    -0.000019802 -0.880320281 10.298599332    -0.000010947  0.000633276  0.097154715
  length of vectors
     4.682635975  8.695474789 10.336155572     0.221850604  0.119938272  0.097156780

VASP's OUTCAR for polymorph S2, relaxed in r2SCAN+D3(BJ)
  FREE ENERGIE OF THE ION-ELECTRON SYSTEM (eV)
  ---------------------------------------------------
  free  energy   TOTEN  =      -290.17125905 eV
  energy  without entropy=     -290.17125905  energy(sigma->0) =     -290.17125905
 Edisp (eV)   -1.64265
  in kB      -3.88442    -4.01246    -4.34300     0.05268    -0.07175    -0.02307
  external pressure =       -4.08 kB  Pullay stress =        0.00 kB
 VOLUME and BASIS-vectors are now :
 -----------------------------------------------------------------------------
  energy-cutoff  :      600.00
  volume of cell :      404.64
      direct lattice vectors                 reciprocal lattice vectors
     4.755210824  0.006177197 -0.001954623     0.210338127 -0.033282378 -0.001767157
     1.351909768  8.543822667 -0.000319502    -0.000153244  0.117067770 -0.002842175
     0.121986655  0.242009037  9.961653919     0.000041267 -0.000002776  0.100384499
  length of vectors
     4.755215238  8.650119415  9.965339830     0.212962361  0.117102366  0.100384508

VASP's OUTCAR for polymorph S2, relaxed in r2SCAN+D4
  FREE ENERGIE OF THE ION-ELECTRON SYSTEM (eV)
  ---------------------------------------------------
  free  energy   TOTEN  =      -290.16663911 eV
  energy  without entropy=     -290.16663911  energy(sigma->0) =     -290.16663911
  Edisp (eV):   -1.63515
  in kB      -4.56686    -4.22540    -4.52246     0.05718    -0.05750     0.01494
  external pressure =       -4.44 kB  Pullay stress =        0.00 kB
 VOLUME and BASIS-vectors are now :
 -----------------------------------------------------------------------------
  energy-cutoff  :      600.00
  volume of cell :      405.54
      direct lattice vectors                 reciprocal lattice vectors
     4.758552207  0.007101624 -0.001565315     0.210197069 -0.033303732 -0.001779130
     1.354519904  8.549035998  0.000736527    -0.000175549  0.117000313 -0.002852437
     0.122941114  0.243276675  9.971076001     0.000033011 -0.000013871  0.100290010
  length of vectors
     4.758557764  8.655676820  9.974800984     0.212826482  0.117035210  0.100290017

VASP's OUTCAR for polymorph S2, relaxed in r2SCAN+rVV10
  FREE ENERGIE OF THE ION-ELECTRON SYSTEM (eV)
  ---------------------------------------------------
  free  energy   TOTEN  =      -280.16282504 eV
  energy  without entropy=     -280.16282504  energy(sigma->0) =     -280.16282504
  in kB      -4.95475    -4.99066    -5.28319     0.04746    -0.14318    -0.32483
  external pressure =       -5.08 kB  Pullay stress =        0.00 kB
 VOLUME and BASIS-vectors are now :
 -----------------------------------------------------------------------------
  energy-cutoff  :      600.00
  volume of cell :      400.17
      direct lattice vectors                 reciprocal lattice vectors
     4.724127223 -0.020167279 -0.001869557     0.211533477 -0.033979720 -0.001959885
     1.368390145  8.518402977  0.003763803     0.000499709  0.117313855 -0.002786876
     0.129901945  0.235513886  9.937274436     0.000039608 -0.000050826  0.100631902
  length of vectors
     4.724170639  8.627612360  9.940913667     0.214254229  0.117348016  0.100631922

VASP's OUTCAR for polymorph S7, relaxed in r2SCAN+D3(BJ)
  FREE ENERGIE OF THE ION-ELECTRON SYSTEM (eV)
  ---------------------------------------------------
  free  energy   TOTEN  =      -290.09413595 eV
  energy  without entropy=     -290.09413595  energy(sigma->0) =     -290.09413595
 Edisp (eV)   -1.56722
  in kB      -3.79661    -3.93493    -4.19874    -0.00441    -0.10386     0.07841
  external pressure =       -3.98 kB  Pullay stress =        0.00 kB
 VOLUME and BASIS-vectors are now :
 -----------------------------------------------------------------------------
  energy-cutoff  :      600.00
  volume of cell :      425.58
      direct lattice vectors                 reciprocal lattice vectors
     4.708889597  0.000998852  0.011613389     0.212377641 -0.047968043 -0.001287337
     1.772416129  7.846849896  0.018269963     0.000072369  0.127517186 -0.040311086
     0.892785168  3.643435996 11.526985749    -0.000214084 -0.000153784  0.086818137
  length of vectors
     4.708904024  8.044553811 12.122008566     0.217731148  0.133737136  0.086818538

VASP's OUTCAR for polymorph S7, relaxed in r2SCAN+D4
  FREE ENERGIE OF THE ION-ELECTRON SYSTEM (eV)
  ---------------------------------------------------
  free  energy   TOTEN  =      -290.09406542 eV
  energy  without entropy=     -290.09406542  energy(sigma->0) =     -290.09406542
  Edisp (eV):   -1.56322
  in kB      -3.72885    -3.90350    -4.16656     0.00013    -0.08100     0.10735
  external pressure =       -3.93 kB  Pullay stress =        0.00 kB
 VOLUME and BASIS-vectors are now :
 -----------------------------------------------------------------------------
  energy-cutoff  :      600.00
  volume of cell :      426.79
      direct lattice vectors                 reciprocal lattice vectors
     4.711531224  0.001139304  0.013483062     0.212260675 -0.047962704 -0.001346562
     1.773644277  7.848694067  0.022534891     0.000084454  0.127506313 -0.040285784
     0.897929204  3.649475526 11.552636091    -0.000247894 -0.000192740  0.086640485
  length of vectors
     4.711550654  8.046634104 12.148594533     0.217616241  0.133719151  0.086641054

VASP's OUTCAR for polymorph S7, relaxed in r2SCAN+rVV10
  FREE ENERGIE OF THE ION-ELECTRON SYSTEM (eV)
  ---------------------------------------------------
  free  energy   TOTEN  =      -280.01719174 eV
  energy  without entropy=     -280.01719174  energy(sigma->0) =     -280.01719174
  in kB      -3.39851    -2.67461    -3.29441    -0.21891     0.04149    -0.38950
  external pressure =       -3.12 kB  Pullay stress =        0.00 kB
 VOLUME and BASIS-vectors are now :
 -----------------------------------------------------------------------------
  energy-cutoff  :      600.00
  volume of cell :      417.30
      direct lattice vectors                 reciprocal lattice vectors
     4.680758762  0.011941257 -0.010063659     0.213758945 -0.047514349 -0.001324270
     1.740208540  7.828982946 -0.002937468    -0.000413153  0.127807147 -0.040511468
     0.873869745  3.613877014 11.392286921     0.000188723 -0.000009018  0.087767072
  length of vectors
     4.680784813  8.020056631 11.983653729     0.218980030  0.134074668  0.087767276

VASP's OUTCAR for polymorph S8, relaxed in r2SCAN+D3(BJ)
  FREE ENERGIE OF THE ION-ELECTRON SYSTEM (eV)
  ---------------------------------------------------
  free  energy   TOTEN  =      -290.07013663 eV
  energy  without entropy=     -290.07013663  energy(sigma->0) =     -290.07013663
 Edisp (eV)   -1.55160
  in kB      -5.32938    -5.40742    -5.63216     0.00002    -0.11954    -0.02773
  external pressure =       -5.46 kB  Pullay stress =        0.00 kB
 VOLUME and BASIS-vectors are now :
 -----------------------------------------------------------------------------
  energy-cutoff  :      600.00
  volume of cell :      429.09
      direct lattice vectors                 reciprocal lattice vectors
     4.727685495  0.010079487 -0.002927733     0.211491907  0.027786936  0.050311375
    -1.188700861  8.999237513  0.026621635    -0.000207511  0.110954370  0.046901732
    -1.836067751 -4.260737178 10.071406418     0.000062029 -0.000285207  0.099181649
  length of vectors
     4.727697147  9.077444258 11.088654261     0.219162440  0.120460316  0.099182079

VASP's OUTCAR for polymorph S8, relaxed in r2SCAN+D4
  FREE ENERGIE OF THE ION-ELECTRON SYSTEM (eV)
  ---------------------------------------------------
  free  energy   TOTEN  =      -290.07473880 eV
  energy  without entropy=     -290.07473880  energy(sigma->0) =     -290.07473880
  Edisp (eV):   -1.55856
  in kB      -4.54612    -4.64071    -4.83282     0.00418    -0.12337    -0.02343
  external pressure =       -4.67 kB  Pullay stress =        0.00 kB
 VOLUME and BASIS-vectors are now :
 -----------------------------------------------------------------------------
  energy-cutoff  :      600.00
  volume of cell :      428.49
      direct lattice vectors                 reciprocal lattice vectors
     4.721867517  0.009764152 -0.002250963     0.211747112  0.027779399  0.050222933
    -1.187816086  8.991804160  0.034440662    -0.000207248  0.111005862  0.046771819
    -1.832095195 -4.248092740 10.074089671     0.000048021 -0.000373293  0.099115874
  length of vectors
     4.721878149  9.069985406 11.085582864     0.219387505  0.120457243  0.099116588

VASP's OUTCAR for polymorph S23, relaxed in r2SCAN+D3(BJ)
  FREE ENERGIE OF THE ION-ELECTRON SYSTEM (eV)
  ---------------------------------------------------
  free  energy   TOTEN  =      -580.04742158 eV
  energy  without entropy=     -580.04742158  energy(sigma->0) =     -580.04742158
 Edisp (eV)   -3.11552
  in kB      -4.00421    -4.08641    -3.97286    -0.03541    -0.11526    -0.00417
  external pressure =       -4.02 kB  Pullay stress =        0.00 kB
 VOLUME and BASIS-vectors are now :
 -----------------------------------------------------------------------------
  energy-cutoff  :      600.00
  volume of cell :      856.48
      direct lattice vectors                 reciprocal lattice vectors
     8.346892776 -0.007587979 -0.009175567     0.119888540  0.043959321  0.039586064
    -3.220707329  8.802323930 -0.020671051     0.000125370  0.113699250  0.020020632
    -3.101164175 -2.051517764 11.670202147     0.000094483  0.000235954  0.085754905
  length of vectors
     8.346901269  9.373061909 12.248247325     0.133688969  0.115448520  0.085755281

VASP's OUTCAR for polymorph S23, relaxed in r2SCAN+D4
  FREE ENERGIE OF THE ION-ELECTRON SYSTEM (eV)
  ---------------------------------------------------
  free  energy   TOTEN  =      -580.05080527 eV
  energy  without entropy=     -580.05080527  energy(sigma->0) =     -580.05080527
  Edisp (eV):   -3.10519
  in kB      -3.81926    -3.80832    -3.85624    -0.01621    -0.02473     0.02842
  external pressure =       -3.83 kB  Pullay stress =        0.00 kB
 VOLUME and BASIS-vectors are now :
 -----------------------------------------------------------------------------
  energy-cutoff  :      600.00
  volume of cell :      860.29
      direct lattice vectors                 reciprocal lattice vectors
     8.353333563 -0.008976173 -0.010973716     0.119811980  0.044015565  0.039580337
    -3.224649207  8.810209294 -0.036248673     0.000148616  0.113642074  0.020172450
    -3.105713559 -2.074168302 11.707767339     0.000112760  0.000393106  0.085512937
  length of vectors
     8.353345594  9.381868912 12.288996986     0.133637134  0.115418676  0.085513915

VASP's OUTCAR for polymorph S23, relaxed in r2SCAN+rVV10
  FREE ENERGIE OF THE ION-ELECTRON SYSTEM (eV)
  ---------------------------------------------------
  free  energy   TOTEN  =      -559.88453372 eV
  energy  without entropy=     -559.88453372  energy(sigma->0) =     -559.88453372
  in kB      -3.96970    -4.04480    -4.10106     0.02074     0.00229    -0.00164
  external pressure =       -4.04 kB  Pullay stress =        0.00 kB
 VOLUME and BASIS-vectors are now :
 -----------------------------------------------------------------------------
  energy-cutoff  :      600.00
  volume of cell :      840.74
      direct lattice vectors                 reciprocal lattice vectors
     8.308834174  0.003183190  0.015739656     0.120261088  0.043852549  0.040088066
    -3.201481144  8.754253271  0.027870807    -0.000082237  0.114135391  0.020329630
    -3.097239193 -2.058256734 11.543015268    -0.000163785 -0.000335378  0.086528728
  length of vectors
     8.308849692  9.321330840 12.127263207     0.134137349  0.115931825  0.086529533

VASP's OUTCAR for polymorph S3, relaxed in r2SCAN+D3(BJ)
  FREE ENERGIE OF THE ION-ELECTRON SYSTEM (eV)
  ---------------------------------------------------
  free  energy   TOTEN  =      -290.19737425 eV
  energy  without entropy=     -290.19737425  energy(sigma->0) =     -290.19737425
 Edisp (eV)   -1.56913
  in kB      -5.64709    -5.57660    -5.57542     0.01710     0.03065     0.03161
  external pressure =       -5.60 kB  Pullay stress =        0.00 kB
 VOLUME and BASIS-vectors are now :
 -----------------------------------------------------------------------------
  energy-cutoff  :      600.00
  volume of cell :      424.07
      direct lattice vectors                 reciprocal lattice vectors
     4.867593173  0.007377017  0.024148716     0.205461473 -0.006309949 -0.002332045
     0.225105185  7.322032282  0.020922903    -0.000148472  0.136612403 -0.011805541
     0.166693484  1.028768132 11.902693658    -0.000416588 -0.000227339  0.084040080
  length of vectors
     4.867658665  7.325521609 11.948232795     0.205571571  0.137121631  0.084041420

VASP's OUTCAR for polymorph S3, relaxed in r2SCAN+D4
  FREE ENERGIE OF THE ION-ELECTRON SYSTEM (eV)
  ---------------------------------------------------
  free  energy   TOTEN  =      -290.19712410 eV
  energy  without entropy=     -290.19712410  energy(sigma->0) =     -290.19712410
  Edisp (eV):   -1.57931
  in kB      -3.61834    -3.54419    -3.63989     0.02405     0.06089     0.04481
  external pressure =       -3.60 kB  Pullay stress =        0.00 kB
 VOLUME and BASIS-vectors are now :
 -----------------------------------------------------------------------------
  energy-cutoff  :      600.00
  volume of cell :      420.91
      direct lattice vectors                 reciprocal lattice vectors
     4.845489076  0.006809098  0.016052682     0.206392995 -0.006295823 -0.002001737
     0.223267605  7.315500152  0.011876486    -0.000153467  0.136719681 -0.011668645
     0.146113907  1.013810974 11.876741764    -0.000278809 -0.000128207  0.084212551
  length of vectors
     4.845520451  7.318916037 11.920828700     0.206498699  0.137216807  0.084213110

VASP's OUTCAR for polymorph S3, relaxed in r2SCAN+rVV10
  FREE ENERGIE OF THE ION-ELECTRON SYSTEM (eV)
  ---------------------------------------------------
  free  energy   TOTEN  =      -280.14397495 eV
  energy  without entropy=     -280.14397495  energy(sigma->0) =     -280.14397495
  in kB      -3.79828    -3.80381    -4.02559    -0.09215    -0.01521    -0.09643
  external pressure =       -3.88 kB  Pullay stress =        0.00 kB
 VOLUME and BASIS-vectors are now :
 -----------------------------------------------------------------------------
  energy-cutoff  :      600.00
  volume of cell :      411.47
      direct lattice vectors                 reciprocal lattice vectors
     4.780594253 -0.002302594 -0.040772054     0.209149706 -0.006129349 -0.003090462
     0.213289267  7.293839619 -0.031420614    -0.000037105  0.137051001 -0.012090515
     0.204769573  1.040533873 11.794254385     0.000722920  0.000343923  0.084744154
  length of vectors
     4.780768670  7.297025144 11.841835914     0.209262322  0.137583280  0.084747935

VASP's OUTCAR for polymorph S6, relaxed in r2SCAN+D3(BJ)
  FREE ENERGIE OF THE ION-ELECTRON SYSTEM (eV)
  ---------------------------------------------------
  free  energy   TOTEN  =      -580.26443656 eV
  energy  without entropy=     -580.26443656  energy(sigma->0) =     -580.26443656
 Edisp (eV)   -3.25368
  in kB      -3.30150    -3.41866    -2.98305     0.08142     0.06394     0.00722
  external pressure =       -3.23 kB  Pullay stress =        0.00 kB
 VOLUME and BASIS-vectors are now :
 -----------------------------------------------------------------------------
  energy-cutoff  :      600.00
  volume of cell :      817.26
      direct lattice vectors                 reciprocal lattice vectors
     9.114212271 -0.014713313 -0.003739077     0.109787358  0.041079782  0.005581137
    -3.304895838  8.831895006  0.004204373     0.000184128  0.113293451  0.003010209
    -0.415695941 -0.269249659 10.159018498     0.000040332 -0.000031768  0.098435514
  length of vectors
     9.114224914  9.429990645 10.171084276     0.117354001  0.113333584  0.098435528

VASP's OUTCAR for polymorph S6, relaxed in r2SCAN+D4
  FREE ENERGIE OF THE ION-ELECTRON SYSTEM (eV)
  ---------------------------------------------------
  free  energy   TOTEN  =      -580.25677242 eV
  energy  without entropy=     -580.25677242  energy(sigma->0) =     -580.25677242
  Edisp (eV):   -3.24381
  in kB      -5.03545    -5.08497    -4.66795     0.09786     0.05707    -0.01482
  external pressure =       -4.93 kB  Pullay stress =        0.00 kB
 VOLUME and BASIS-vectors are now :
 -----------------------------------------------------------------------------
  energy-cutoff  :      600.00
  volume of cell :      818.19
      direct lattice vectors                 reciprocal lattice vectors
     9.117444366 -0.013910413 -0.003655356     0.109744719  0.041046678  0.005579939
    -3.305286936  8.836663421  0.003962361     0.000173960  0.113228603  0.003012316
    -0.415772695 -0.269686903 10.161153021     0.000039412 -0.000029388  0.098414861
  length of vectors
     9.117455710  9.434593677 10.173230985     0.117302468  0.113268799  0.098414873

VASP's OUTCAR for polymorph S6, relaxed in r2SCAN+rVV10
  FREE ENERGIE OF THE ION-ELECTRON SYSTEM (eV)
  ---------------------------------------------------
  free  energy   TOTEN  =      -560.23835565 eV
  energy  without entropy=     -560.23835565  energy(sigma->0) =     -560.23835565
  in kB      -5.24876    -5.41798    -5.67884    -0.01770     0.04901    -0.00843
  external pressure =       -5.45 kB  Pullay stress =        0.00 kB
 VOLUME and BASIS-vectors are now :
 -----------------------------------------------------------------------------
  energy-cutoff  :      600.00
  volume of cell :      805.26
      direct lattice vectors                 reciprocal lattice vectors
     9.074902558 -0.024337354 -0.006819891     0.110307750  0.040883864  0.005436783
    -3.252977228  8.777915969 -0.008556525     0.000308025  0.114039249  0.002915605
    -0.403279328 -0.257634623 10.119575113     0.000074600  0.000123978  0.098824507
  length of vectors
     9.074937755  9.361289592 10.130883983     0.117766076  0.114076930  0.098824613

VASP's OUTCAR for polymorph S5, relaxed in r2SCAN+D3(BJ)
  FREE ENERGIE OF THE ION-ELECTRON SYSTEM (eV)
  ---------------------------------------------------
  free  energy   TOTEN  =      -290.20558362 eV
  energy  without entropy=     -290.20558362  energy(sigma->0) =     -290.20558362
 Edisp (eV)   -1.59076
  in kB      -3.42768    -3.37986    -3.53838     0.12659     0.01787    -0.07421
  external pressure =       -3.45 kB  Pullay stress =        0.00 kB
 VOLUME and BASIS-vectors are now :
 -----------------------------------------------------------------------------
  energy-cutoff  :      600.00
  volume of cell :      417.91
      direct lattice vectors                 reciprocal lattice vectors
     4.822962134 -0.011155536  0.003963437     0.207337959 -0.001656440 -0.000404537
     0.058890178  7.369332429  0.008194162     0.000327445  0.135713204 -0.016475364
     0.034348652  1.427511974 11.759587062    -0.000070109 -0.000094008  0.085048616
  length of vectors
     4.822976664  7.369572284 11.845963791     0.207344970  0.136709980  0.085048697

VASP's OUTCAR for polymorph S5, relaxed in r2SCAN+D4
  FREE ENERGIE OF THE ION-ELECTRON SYSTEM (eV)
  ---------------------------------------------------
  free  energy   TOTEN  =      -290.20445954 eV
  energy  without entropy=     -290.20445954  energy(sigma->0) =     -290.20445954
  Edisp (eV):   -1.57714
  in kB      -4.86268    -4.97776    -4.98301    -0.10685     0.04735    -0.00260
  external pressure =       -4.94 kB  Pullay stress =        0.00 kB
 VOLUME and BASIS-vectors are now :
 -----------------------------------------------------------------------------
  energy-cutoff  :      600.00
  volume of cell :      421.13
      direct lattice vectors                 reciprocal lattice vectors
     4.842044039 -0.015982771  0.002782418     0.206519773 -0.001447817 -0.000351296
     0.051764766  7.380417203  0.014096874     0.000456844  0.135522097 -0.016547030
     0.030138485  1.439061744 11.786914518    -0.000049297 -0.000161739  0.084859718
  length of vectors
     4.842071217  7.380612197 11.874475183     0.206525147  0.136529307  0.084859886

VASP's OUTCAR for polymorph S5, relaxed in r2SCAN+rVV10
  FREE ENERGIE OF THE ION-ELECTRON SYSTEM (eV)
  ---------------------------------------------------
  free  energy   TOTEN  =      -280.15744610 eV
  energy  without entropy=     -280.15744610  energy(sigma->0) =     -280.15744610
  in kB      -5.00748    -4.77904    -4.60885     0.36645    -0.13798    -0.14286
  external pressure =       -4.80 kB  Pullay stress =        0.00 kB
 VOLUME and BASIS-vectors are now :
 -----------------------------------------------------------------------------
  energy-cutoff  :      600.00
  volume of cell :      411.44
      direct lattice vectors                 reciprocal lattice vectors
     4.778067556 -0.043701963 -0.013486950     0.209290725  0.000231987 -0.000364433
    -0.008205785  7.351314832 -0.032888629     0.001195512  0.135955367 -0.016999998
     0.018762677  1.463688751 11.706987758     0.000244470  0.000382209  0.085370891
  length of vectors
     4.778286443  7.351392981 11.798148124     0.209291171  0.137019309  0.085372097

VASP's OUTCAR for polymorph S96, relaxed in r2SCAN+D3(BJ)
  FREE ENERGIE OF THE ION-ELECTRON SYSTEM (eV)
  ---------------------------------------------------
  free  energy   TOTEN  =      -289.92494468 eV
  energy  without entropy=     -289.92494468  energy(sigma->0) =     -289.92494468
 Edisp (eV)   -1.56627
  in kB      -3.17662    -3.31850    -3.72562     0.04738     0.16332    -0.01869
  external pressure =       -3.41 kB  Pullay stress =        0.00 kB
 VOLUME and BASIS-vectors are now :
 -----------------------------------------------------------------------------
  energy-cutoff  :      600.00
  volume of cell :      426.02
      direct lattice vectors                 reciprocal lattice vectors
     4.792378883  0.001193973  0.005750174     0.208629261  0.040927972  0.020985527
    -1.514959572  7.728048481 -0.010886481    -0.000085971  0.129444993  0.044773068
    -0.376600336 -3.980193239 11.506553606    -0.000104340  0.000102016  0.086938868
  length of vectors
     4.792382481  7.875147894 12.181319383     0.213639087  0.136969490  0.086938991

VASP's OUTCAR for polymorph S96, relaxed in r2SCAN+D4
  FREE ENERGIE OF THE ION-ELECTRON SYSTEM (eV)
  ---------------------------------------------------
  free  energy   TOTEN  =      -289.93278270 eV
  energy  without entropy=     -289.93278270  energy(sigma->0) =     -289.93278270
  Edisp (eV):   -1.56901
  in kB      -3.54703    -3.70772    -4.07953     0.04280     0.12227     0.00619
  external pressure =       -3.78 kB  Pullay stress =        0.00 kB
 VOLUME and BASIS-vectors are now :
 -----------------------------------------------------------------------------
  energy-cutoff  :      600.00
  volume of cell :      427.38
      direct lattice vectors                 reciprocal lattice vectors
     4.796872222  0.000969009  0.009019679     0.208421774  0.040896087  0.020815873
    -1.516744167  7.735775926 -0.011551658    -0.000110193  0.129314675  0.044710657
    -0.368956388 -3.983555385 11.520553328    -0.000163288  0.000097645  0.086829921
  length of vectors
     4.796880800  7.883075256 12.195408615     0.213413745  0.136825948  0.086830129

VASP's OUTCAR for polymorph S96, relaxed in r2SCAN+rVV10
  FREE ENERGIE OF THE ION-ELECTRON SYSTEM (eV)
  ---------------------------------------------------
  free  energy   TOTEN  =      -279.84341661 eV
  energy  without entropy=     -279.84341661  energy(sigma->0) =     -279.84341661
  in kB      -4.26680    -4.17850    -3.99761    -0.00049    -0.17249    -0.00249
  external pressure =       -4.15 kB  Pullay stress =        0.00 kB
 VOLUME and BASIS-vectors are now :
 -----------------------------------------------------------------------------
  energy-cutoff  :      600.00
  volume of cell :      419.11
      direct lattice vectors                 reciprocal lattice vectors
     4.773037390 -0.006804324 -0.022733632     0.209665466  0.040853667  0.020371872
    -1.499772522  7.690484451  0.013058064     0.000399889  0.130032331  0.045039029
    -0.339055649 -3.954281579 11.419429811     0.000416942 -0.000067360  0.087559101
  length of vectors
     4.773096379  7.835371033 12.089444931     0.214577825  0.137612068  0.087560119

VASP's OUTCAR for polymorph S444, relaxed in r2SCAN+D3(BJ)
  FREE ENERGIE OF THE ION-ELECTRON SYSTEM (eV)
  ---------------------------------------------------
  free  energy   TOTEN  =      -579.45075215 eV
  energy  without entropy=     -579.45075215  energy(sigma->0) =     -579.45075215
 Edisp (eV)   -2.84623
  in kB      -5.22866    -5.07175    -5.32878     0.08241    -0.05956    -0.04021
  external pressure =       -5.21 kB  Pullay stress =        0.00 kB
 VOLUME and BASIS-vectors are now :
 -----------------------------------------------------------------------------
  energy-cutoff  :      600.00
  volume of cell :      933.32
      direct lattice vectors                 reciprocal lattice vectors
     4.733052948  0.007718241  0.005677010     0.211241927  0.013033364  0.014123257
    -0.806731422 13.160408081 -0.078514676    -0.000154745  0.076128213  0.025513500
    -0.693128483 -5.032165027 15.010973326    -0.000080699  0.000393258  0.066746039
  length of vectors
     4.733062646 13.185344933 15.847158489     0.212114325  0.080289896  0.066747246

VASP's OUTCAR for polymorph S444, relaxed in r2SCAN+D4
  FREE ENERGIE OF THE ION-ELECTRON SYSTEM (eV)
  ---------------------------------------------------
  free  energy   TOTEN  =      -579.47141850 eV
  energy  without entropy=     -579.47141850  energy(sigma->0) =     -579.47141850
  Edisp (eV):   -2.86461
  in kB      -5.21765    -5.21895    -5.24800     0.04650    -0.00102    -0.02892
  external pressure =       -5.23 kB  Pullay stress =        0.00 kB
 VOLUME and BASIS-vectors are now :
 -----------------------------------------------------------------------------
  energy-cutoff  :      600.00
  volume of cell :      934.55
      direct lattice vectors                 reciprocal lattice vectors
     4.733309988  0.013896186  0.004013389     0.211219145  0.012744132  0.014256168
    -0.789643797 13.206556490 -0.106495212    -0.000244688  0.075912858  0.025735058
    -0.704893074 -5.083254253 14.987798825    -0.000058298  0.000535983  0.066899980
  length of vectors
     4.733332088 13.230571147 15.842047269     0.212082952  0.080156816  0.066902153

VASP's OUTCAR for polymorph S444, relaxed in r2SCAN+rVV10
  FREE ENERGIE OF THE ION-ELECTRON SYSTEM (eV)
  ---------------------------------------------------
  free  energy   TOTEN  =      -559.13860972 eV
  energy  without entropy=     -559.13860972  energy(sigma->0) =     -559.13860972
  in kB      -5.78387    -5.98307    -5.91125    -0.02468     0.00872    -0.06119
  external pressure =       -5.89 kB  Pullay stress =        0.00 kB
 VOLUME and BASIS-vectors are now :
 -----------------------------------------------------------------------------
  energy-cutoff  :      600.00
  volume of cell :      909.46
      direct lattice vectors                 reciprocal lattice vectors
     4.688586875  0.006197541 -0.012708901     0.213303345  0.013670635  0.013847561
    -0.837376702 13.001147314  0.063644232    -0.000032294  0.076789220  0.025532567
    -0.649627223 -4.953511558 14.896869207     0.000182113 -0.000316406  0.067030929
  length of vectors
     4.688608196 13.028241700 15.712288326     0.214189071  0.080922786  0.067031923

VASP's OUTCAR for polymorph S489, relaxed in r2SCAN+D3(BJ)
  FREE ENERGIE OF THE ION-ELECTRON SYSTEM (eV)
  ---------------------------------------------------
  free  energy   TOTEN  =      -289.7173334267 eV
  energy  without entropy=     -289.7173334267  energy(sigma->0) =     -289.71733343
 Edisp (eV)   -1.47733
  in kB      -4.15117    -4.49358    -4.71752     0.05189     0.06498     0.00922
  external pressure =       -4.45 kB  Pullay stress =        0.00 kB
 VOLUME and BASIS-vectors are now :
 -----------------------------------------------------------------------------
  energy-cutoff  :      600.00
  volume of cell :      450.73
      direct lattice vectors                 reciprocal lattice vectors
     4.727774804  0.018817147 -0.019001842     0.211537892  0.032210779  0.037345303
    -1.299169741  8.540638501 -0.007417049    -0.000344032  0.117061268  0.030326200
    -1.530151937 -2.897263742 11.166283489     0.000359749  0.000132570  0.089639007
  length of vectors
     4.727850437  8.638888993 11.637069610     0.217210694  0.120926165  0.089639827

VASP's OUTCAR for polymorph S489, relaxed in r2SCAN+D4
  FREE ENERGIE OF THE ION-ELECTRON SYSTEM (eV)
  ---------------------------------------------------
  free  energy   TOTEN  =      -289.7246497720 eV
  energy  without entropy=     -289.7246497720  energy(sigma->0) =     -289.72464977
  Edisp (eV):   -1.48156
  in kB      -4.17772    -4.53459    -4.68868     0.05387     0.05887    -0.02770
  external pressure =       -4.47 kB  Pullay stress =        0.00 kB
 VOLUME and BASIS-vectors are now :
 -----------------------------------------------------------------------------
  energy-cutoff  :      600.00
  volume of cell :      451.50
      direct lattice vectors                 reciprocal lattice vectors
     4.731024298  0.019970771 -0.021639980     0.211406205  0.032160202  0.037437985
    -1.297997829  8.542131406 -0.008330389    -0.000355363  0.117042375  0.030323363
    -1.538108271 -2.900400830 11.176966678     0.000409044  0.000149500  0.089564798
  length of vectors
     4.731115939  8.640189623 11.649149589     0.217090914  0.120907196  0.089565857

VASP's OUTCAR for polymorph S486, relaxed in r2SCAN+D3(BJ)
  FREE ENERGIE OF THE ION-ELECTRON SYSTEM (eV)
  ---------------------------------------------------
  free  energy   TOTEN  =      -289.71209577 eV
  energy  without entropy=     -289.71209577  energy(sigma->0) =     -289.71209577
 Edisp (eV)   -1.44752
  in kB      -4.46501    -4.48227    -4.42727     0.00491    -0.01835     0.03150
  external pressure =       -4.46 kB  Pullay stress =        0.00 kB
 VOLUME and BASIS-vectors are now :
 -----------------------------------------------------------------------------
  energy-cutoff  :      600.00
  volume of cell :      458.77
      direct lattice vectors                 reciprocal lattice vectors
     4.877881159  0.011387729  0.016643371     0.204799755  0.032048907  0.038824512
    -1.370139926  8.806666836 -0.042234298    -0.000398660  0.113675641  0.039060998
    -1.450430866 -3.677144771 10.686453919    -0.000320536  0.000399348  0.093670319
  length of vectors
     4.877922845  8.912712713 11.394096749     0.210896692  0.120200132  0.093671718

VASP's OUTCAR for polymorph S486, relaxed in r2SCAN+D4
  FREE ENERGIE OF THE ION-ELECTRON SYSTEM (eV)
  ---------------------------------------------------
  free  energy   TOTEN  =      -289.72333344 eV
  energy  without entropy=     -289.72333344  energy(sigma->0) =     -289.72333344
  Edisp (eV):   -1.46496
  in kB      -3.43681    -3.32369    -3.40752     0.00380    -0.11490     0.07540
  external pressure =       -3.39 kB  Pullay stress =        0.00 kB
 VOLUME and BASIS-vectors are now :
 -----------------------------------------------------------------------------
  energy-cutoff  :      600.00
  volume of cell :      456.93
      direct lattice vectors                 reciprocal lattice vectors
     4.869683758  0.011186090  0.014710881     0.205161031  0.032039743  0.038900533
    -1.368168396  8.795666469 -0.028690072    -0.000378942  0.113760412  0.038936625
    -1.452037016 -3.656807452 10.669894485    -0.000283880  0.000261714  0.093772702
  length of vectors
     4.869718825  8.901486197 11.372216167     0.211260136  0.120239909  0.093773497

VASP's OUTCAR for GaF3, relaxed in r2SCAN+D3(BJ)
  FREE ENERGIE OF THE ION-ELECTRON SYSTEM (eV)
  ---------------------------------------------------
  free  energy   TOTEN  =       -64.9970902478 eV
  energy  without entropy=      -64.9970902478  energy(sigma->0) =      -64.99709025
 Edisp (eV)   -0.40397
  in kB      -7.51868    -7.51868    -7.67330    -0.00000    -0.00000     0.00000
  external pressure =       -7.57 kB  Pullay stress =        0.00 kB
 VOLUME and BASIS-vectors are now :
 -----------------------------------------------------------------------------
  energy-cutoff  :      600.00
  volume of cell :       90.86
      direct lattice vectors                 reciprocal lattice vectors
    -4.893645388  0.000000000  0.000000000    -0.204346642 -0.117979589  0.152165088
     2.446822694 -4.238021223 -0.000000000     0.000000000 -0.235959177  0.076082544
     2.446822694  1.412673741  4.381206460     0.000000000 -0.000000000  0.228247632
  length of vectors
     4.893645388  4.893645388  5.213209994     0.280768494  0.247921937  0.228247632

VASP's OUTCAR for GaF3, relaxed in r2SCAN+D4
  FREE ENERGIE OF THE ION-ELECTRON SYSTEM (eV)
  ---------------------------------------------------
  free  energy   TOTEN  =       -65.0760407676 eV
  energy  without entropy=      -65.0760407676  energy(sigma->0) =      -65.07604077
  Edisp (eV):   -0.48368
  in kB      -7.50553    -7.50553    -7.66342    -0.00000    -0.00000    -0.00000
  external pressure =       -7.56 kB  Pullay stress =        0.00 kB
 VOLUME and BASIS-vectors are now :
 -----------------------------------------------------------------------------
  energy-cutoff  :      600.00
  volume of cell :       90.71
      direct lattice vectors                 reciprocal lattice vectors
    -4.889429000  0.000000000  0.000000000    -0.204522859 -0.118081328  0.152164202
     2.444714500 -4.234369724 -0.000000000     0.000000000 -0.236162656  0.076082101
     2.444714500  1.411456575  4.381231964     0.000000000 -0.000000000  0.228246303
  length of vectors
     4.889429000  4.889429000  5.211912525     0.280939040  0.248115469  0.228246303

VASP's OUTCAR for SbF3, relaxed in r2SCAN+D3(BJ)
  FREE ENERGIE OF THE ION-ELECTRON SYSTEM (eV)
  ---------------------------------------------------
  free  energy   TOTEN  =       -90.3825140933 eV
  energy  without entropy=      -90.3825140933  energy(sigma->0) =      -90.38251409
 Edisp (eV)   -0.49467
  in kB      -3.66782    -3.64684    -3.34255     0.00000     0.00000     0.00000
  external pressure =       -3.55 kB  Pullay stress =        0.00 kB
 VOLUME and BASIS-vectors are now :
 -----------------------------------------------------------------------------
  energy-cutoff  :      600.00
  volume of cell :      126.51
      direct lattice vectors                 reciprocal lattice vectors
     0.000000000  3.669080561  2.392765756     0.000000000  0.136273923  0.208963204
     0.000000000 -3.669080561  2.392765756     0.000000000 -0.136273923  0.208963204
     7.205260937  0.000000000  0.000000000     0.138787479  0.000000000  0.000000000
  length of vectors
     4.380351598  4.380351598  7.205260937     0.249471848  0.249471848  0.138787479

VASP's OUTCAR for SbF3, relaxed in r2SCAN+D4
  FREE ENERGIE OF THE ION-ELECTRON SYSTEM (eV)
  ---------------------------------------------------
  free  energy   TOTEN  =       -90.3520079497 eV
  energy  without entropy=      -90.3520079497  energy(sigma->0) =      -90.35200795
  Edisp (eV):   -0.46230
  in kB      -3.12016    -3.10487    -2.75413     0.00000     0.00000     0.00000
  external pressure =       -2.99 kB  Pullay stress =        0.00 kB
 VOLUME and BASIS-vectors are now :
 -----------------------------------------------------------------------------
  energy-cutoff  :      600.00
  volume of cell :      126.99
      direct lattice vectors                 reciprocal lattice vectors
     0.000000000  3.673515143  2.397313110     0.000000000  0.136109416  0.208566832
     0.000000000 -3.673515143  2.397313110     0.000000000 -0.136109416  0.208566832
     7.209680991  0.000000000  0.000000000     0.138702392  0.000000000  0.000000000
  length of vectors
     4.386550314  4.386550314  7.209680991     0.249049988  0.249049988  0.138702392

VASP's OUTCAR for SbF3 gas, relaxed in r2SCAN+D3(BJ)
  FREE ENERGIE OF THE ION-ELECTRON SYSTEM (eV)
  ---------------------------------------------------
  free  energy   TOTEN  =       -44.03436927 eV
  energy  without entropy=      -44.03436927  energy(sigma->0) =      -44.03436927
 Edisp (eV)   -0.01392
  in kB      -0.07842    -0.03530    -0.06570    -0.00322    -0.00646    -0.00861
  external pressure =       -0.06 kB  Pullay stress =        0.00 kB
 VOLUME and BASIS-vectors are now :
 -----------------------------------------------------------------------------
  energy-cutoff  :      600.00
  volume of cell :     2420.66
      direct lattice vectors                 reciprocal lattice vectors
    12.959080000  0.000000000  0.000000000     0.077165972 -0.000000000 -0.000000000
     0.000000000 13.193980000  0.000000000     0.000000000  0.075792142 -0.000000000
     0.000000000  0.000000000 14.157410000     0.000000000 -0.000000000  0.070634389
  length of vectors
    12.959080000 13.193980000 14.157410000     0.077165972  0.075792142  0.070634389

VASP's OUTCAR for SbF3 gas, relaxed in r2SCAN+D4
  FREE ENERGIE OF THE ION-ELECTRON SYSTEM (eV)
  ---------------------------------------------------
  free  energy   TOTEN  =       -44.03613064 eV
  energy  without entropy=      -44.03613064  energy(sigma->0) =      -44.03613064
  Edisp (eV):   -0.01569
  in kB      -0.07487    -0.03156    -0.06235    -0.00364    -0.00643    -0.00872
  external pressure =       -0.06 kB  Pullay stress =        0.00 kB
 VOLUME and BASIS-vectors are now :
 -----------------------------------------------------------------------------
  energy-cutoff  :      600.00
  volume of cell :     2420.66
      direct lattice vectors                 reciprocal lattice vectors
    12.959080000  0.000000000  0.000000000     0.077165972 -0.000000000 -0.000000000
     0.000000000 13.193980000  0.000000000     0.000000000  0.075792142 -0.000000000
     0.000000000  0.000000000 14.157410000     0.000000000 -0.000000000  0.070634389
  length of vectors
    12.959080000 13.193980000 14.157410000     0.077165972  0.075792142  0.070634389

VASP's OUTCAR for SbF3 gas, relaxed in r2SCAN+rVV10
  FREE ENERGIE OF THE ION-ELECTRON SYSTEM (eV)
  ---------------------------------------------------
  free  energy   TOTEN  =       -42.5173520430 eV
  energy  without entropy=      -42.5173520430  energy(sigma->0) =      -42.51735204
  in kB       -0.0678029     -0.0502352     -0.0720666     -0.0050241     -0.0075542     -0.0083137
  external PRESSURE =      -0.0633683 kB  Pullay stress =       0.0000000 kB
 VOLUME and BASIS-vectors are now :
 -----------------------------------------------------------------------------
  energy-cutoff  :      600.00
  volume of cell :     2420.66
      direct lattice vectors                 reciprocal lattice vectors
    12.959080000  0.000000000  0.000000000     0.077165972 -0.000000000 -0.000000000
     0.000000000 13.193980000  0.000000000     0.000000000  0.075792142 -0.000000000
     0.000000000  0.000000000 14.157410000     0.000000000 -0.000000000  0.070634389
  length of vectors
    12.959080000 13.193980000 14.157410000     0.077165972  0.075792142  0.070634389
